# A search for the first reaction for S1: Cr2Se2O7

Its self-consistent runs, the preliminary ones and those for corrections included. Energies and band edges depend on the cutoff and k-points, and different programs and functionals share no zero
| Program | Functional | Cutoff (eV) | Cell | Å³/atom | k-points | Energy (eV) | Pressure (GPa) | Largest force (eV/Å) |
| --- | --- | --- | --- | --- | --- | --- | --- | --- |
| VASP | r2scan+rvv10 (spin) | 500 | Cr4O6 | 9.773 | 13 | −125.14555 |  | 0.0436 |
| VASP | r2scan+rvv10 (spin) | 600 | Cr4O6 | 9.686 | 10 | −125.20748 | 0.102 | 0.0005 |
| VASP | r2scan+rvv10 | 500 | Cr4O6 | 9.686 | 13 | −117.00098 |  | 1.2994 |
| VASP | r2scan+rvv10 (spin) | 500 | Cr4O6 | 9.686 | 13 | −125.14691 |  | 0.0029 |
| VASP | r2scan+rvv10 (spin) | 500 | Cr4O6 | 9.686 | 13 | −125.13954 |  | 0.4577 |
| VASP | r2scan+rvv10 (spin) | 500 | Cr4O6 | 9.686 | 13 | −125.25606 |  | 0.2017 |
| VASP | r2scan+rvv10 (spin) | 500 | Cr4O6 | 9.686 | 13 | −125.39213 |  | 0.3998 |
| VASP | r2scan+rvv10 (spin) | 500 | Cr8O12 | 9.686 | 16 | −250.62409 |  | 0.5019 |
| VASP | r2scan+rvv10 (spin) | 600 | Cr4O6 | 9.569 | 10 | −125.51719 | 0.011 | 0.0075 |
| VASP | r2scan+rvv10 (spin) | 600 | Cr8O12 | 9.587 | 8 | −250.88161 | 0.012 | 0.0080 |
| VASP | r2scan+rvv10 (spin) | 500 | Cr4Se6O18 | 14.634 | 6 | −293.92446 |  | 0.1885 |
| VASP | r2scan+rvv10 (spin) | 600 | Cr4Se6O18 | 13.552 | 4 | −294.27061 | 0.061 | 0.0071 |
| VASP | r2scan+rvv10 | 500 | Cr4Se6O18 | 13.552 | 6 | −284.11937 |  | 0.8882 |
| VASP | r2scan+rvv10 (spin) | 500 | Cr4Se6O18 | 13.552 | 6 | −294.22178 |  | 0.0222 |
| VASP | r2scan+rvv10 (spin) | 500 | Cr4Se6O18 | 13.552 | 6 | −294.27627 |  | 0.1944 |
| VASP | r2scan+rvv10 (spin) | 500 | Cr4Se6O18 | 13.552 | 6 | −294.22489 |  | 0.0254 |
| VASP | r2scan+rvv10 (spin) | 500 | Cr4Se6O18 | 13.552 | 6 | −294.30361 |  | 0.1927 |
| VASP | r2scan+rvv10 (spin) | 600 | Cr4Se6O18 | 13.552 | 12 | −294.35351 | −0.113 | 0.1761 |
| VASP | r2scan+rvv10 | 600 | O1H2 | 650.000 | 1 | −15.06425 | −0.002 | 0.0013 |
| VASP | r2scan+rvv10 | 600 | O1H2 | 650.000 | 1 | −15.06427 | −0.002 | 0.0012 |
| VASP | r2scan+rvv10 (spin) | 500 | H24O12 | 7.553 | 6 | −189.25167 |  | 0.1471 |
| VASP | r2scan+rvv10 | 600 | H24O12 | 7.623 | 6 | −189.36414 | 0.038 | 0.0126 |
| VASP | r2scan+rvv10 | 600 | H24O12 | 7.623 | 16 | −189.36403 | −0.232 | 0.0126 |
| VASP | r2scan+rvv10 (spin) | 500 | H24O12 | 7.799 | 6 | −189.14530 |  | 0.1302 |
| VASP | r2scan+rvv10 | 600 | H24O12 | 7.701 | 6 | −189.29033 | 0.054 | 0.0072 |
| VASP | r2scan+rvv10 | 600 | H24O12 | 7.701 | 18 | −189.29000 | −0.189 | 0.0077 |
| VASP | r2scan+rvv10 (spin) | 500 | H8O4 | 6.227 | 12 | −63.04217 |  | 0.1829 |
| VASP | r2scan+rvv10 | 600 | H8O4 | 6.065 | 12 | −63.09342 | 0.128 | 0.0228 |
| VASP | r2scan+rvv10 | 600 | H8O4 | 6.065 | 40 | −63.09322 | −0.156 | 0.0229 |
| VASP | r2scan+rvv10 (spin) | 500 | Cr2H2O4 | 7.814 | 24 | −78.69890 |  | 0.1107 |
| VASP | r2scan+rvv10 (spin) | 600 | Cr2H2O4 | 7.763 | 16 | −78.73051 | −0.049 | 0.0041 |
| VASP | r2scan+rvv10 | 500 | Cr2H2O4 | 7.763 | 20 | −74.07656 |  | 1.1766 |
| VASP | r2scan+rvv10 (spin) | 500 | Cr2H2O4 | 7.763 | 20 | −78.69862 |  | 0.0339 |
| VASP | r2scan+rvv10 (spin) | 500 | Cr2H2O4 | 7.763 | 20 | −78.67344 |  | 0.1103 |
| VASP | r2scan+rvv10 (spin) | 500 | Cr4H4O8 | 7.763 | 15 | −157.43965 |  | 0.1566 |
| VASP | r2scan+rvv10 (spin) | 500 | Cr2H2O4 | 7.763 | 23 | −78.70009 |  | 0.0337 |
| VASP | r2scan+rvv10 (spin) | 500 | Cr4H4O8 | 7.763 | 15 | −157.39250 |  | 0.0497 |
| VASP | r2scan+rvv10 (spin) | 500 | Cr4H4O8 | 7.763 | 14 | −157.41768 |  | 0.1583 |
| VASP | r2scan+rvv10 (spin) | 500 | Cr4H4O8 | 7.763 | 16 | −157.38554 |  | 0.1020 |
| VASP | r2scan+rvv10 (spin) | 600 | Cr4H4O8 | 7.716 | 15 | −157.52761 | 0.115 | 0.0047 |
| VASP | r2scan+rvv10 (spin) | 500 | Cr4H4Se4O16 | 11.478 | 8 | −270.35809 |  | 0.2784 |
| VASP | r2scan+rvv10 (spin) | 600 | Cr4H4Se4O16 | 10.886 | 6 | −270.58115 | 0.019 | 0.0056 |
| VASP | r2scan+rvv10 | 500 | Cr4H4Se4O16 | 10.886 | 8 | −260.03628 |  | 0.6308 |
| VASP | r2scan+rvv10 (spin) | 500 | Cr4H4Se4O16 | 10.886 | 8 | −270.50577 |  | 0.0603 |
| VASP | r2scan+rvv10 (spin) | 500 | Cr4H4Se4O16 | 10.886 | 8 | −270.49145 |  | 0.0930 |
| VASP | r2scan+rvv10 (spin) | 500 | Cr4H4Se4O16 | 10.886 | 8 | −270.49109 |  | 0.0888 |
| VASP | r2scan+rvv10 (spin) | 600 | Cr4H4Se4O16 | 10.886 | 22 | −270.58251 | −0.098 | 0.0047 |
